# A pull to the peak of the stress for F1-1: USb3Ir2

Its self-consistent runs, the preliminary ones and those for corrections included. Energies and band edges depend on the cutoff and k-points, and different programs and functionals share no zero. More runs aren't shown, and the results use them
| Program | Functional | Cutoff (eV) | Cell | Å³/atom | k-points | Energy (eV) | Pressure (GPa) | Largest force (eV/Å) |
| --- | --- | --- | --- | --- | --- | --- | --- | --- |
| Our DFT code | r2scan+rvv10 (spin) | 500 | U4Ir8Sb12 | 21.881 | 10 | −229927.97178 | −0.532 | 0.1389 |
| Our DFT code | r2scan+rvv10 (spin) | 500 | U4Ir8Sb12 | 21.911 | 42 | −229927.95129 | −0.521 | 0.0022 |
| Our DFT code | r2scan+rvv10 (spin) | 500 | U4Ir8Sb12 | 22.162 | 42 | −229927.90688 | −1.981 | 0.0012 |
| Our DFT code | r2scan+rvv10 (spin) | 500 | U4Ir8Sb12 | 22.094 | 42 | −229927.91986 | −1.583 | 0.0019 |
| Our DFT code | r2scan+rvv10 (spin) | 500 | U4Ir8Sb12 | 21.909 | 42 | −229927.92845 | −0.498 | 0.0008 |
| Our DFT code | r2scan+rvv10 (spin) | 500 | U4Ir8Sb12 | 21.895 | 42 | −229927.95154 | −0.425 | 0.0009 |
| Our DFT code | r2scan+rvv10 (spin) | 500 | U4Ir8Sb12 | 22.118 | 42 | −229927.64260 | −1.403 | 0.0004 |
| Our DFT code | r2scan+rvv10 (spin) | 500 | U4Ir8Sb12 | 22.162 | 42 | −229927.64391 | −1.652 | 0.0019 |
| Our DFT code | r2scan+rvv10 (spin) | 500 | U4Ir8Sb12 | 22.489 | 42 | −229926.73962 | −2.907 | 0.0040 |
| Our DFT code | r2scan+rvv10 (spin) | 500 | U4Ir8Sb12 | 22.519 | 42 | −229926.74000 | −3.076 | 0.0093 |
| Our DFT code | r2scan+rvv10 (spin) | 500 | U4Ir8Sb12 | 22.844 | 42 | −229925.38728 | −4.028 | 0.0027 |
| Our DFT code | r2scan+rvv10 (spin) | 500 | U4Ir8Sb12 | 22.871 | 42 | −229925.38765 | −4.173 | 0.0057 |
| Our DFT code | r2scan+rvv10 (spin) | 500 | U4Ir8Sb12 | 23.194 | 42 | −229923.72919 | −4.857 | 0.0059 |
| Our DFT code | r2scan+rvv10 (spin) | 500 | U4Ir8Sb12 | 23.489 | 42 | −229921.92433 | −5.207 | 0.0071 |
| Our DFT code | r2scan+rvv10 (spin) | 500 | U4Ir8Sb12 | 23.756 | 42 | −229920.11203 | −5.348 | 0.0042 |
| Our DFT code | r2scan+rvv10 (spin) | 500 | U4Ir8Sb12 | 23.717 | 42 | −229920.11284 | −5.207 | 0.0046 |
| Our DFT code | r2scan+rvv10 (spin) | 500 | U4Ir8Sb12 | 23.915 | 42 | −229919.44395 | −3.804 | 0.0043 |
| Our DFT code | r2scan+rvv10 (spin) | 500 | U4Ir8Sb12 | 23.582 | 42 | −229919.47847 | −2.670 | 0.0037 |
| Our DFT code | r2scan+rvv10 (spin) | 500 | U4Ir8Sb12 | 23.345 | 42 | −229922.83578 | −5.064 | 0.0037 |
